# Charges and bonding: Sr3V5F26, polymorph S10

The nominal charges in Sr3V5F26 are Sr +2, V +4 and F -1.

Charges and bonding of Sr3V5F26 in polymorph S10
Structure: S10 (P-1), 34 atoms
Spins: parallel, as relaxed; U − J: V 4.5 eV, as calculated in VASP for this composition, chosen within the range tried to match HSE06's gap
Method: Bader basins of the density in r²SCAN+U with rVV10, by critic2

Bader charges (e) and basin volumes (Å³), as each element's mean (± is the change with lighter settings and to HSE06, and at least 0.01)
Sr: +1.77 ± 0.01, nominal charge +2, volume 16.8
V: +2.52 ± 0.04, nominal charge +4, volume 6.4
F: -0.69 ± 0.01, nominal charge -1, volume 14.5, sites from -0.76 to -0.61
Nominal charges are assumed with the formula, for every polymorph alike, and need not be this structure's oxidation states

Hirshfeld charges (e), as each element's mean
Sr +0.47, V +0.70, F -0.19

Least density on the line between neighbours (e/Å³), as a mean, with their mean distance and the ELF there
V–F: 0.81 at 1.85 Å, ELF 0.16
Sr–F: 0.19 at 2.52 Å, ELF 0.05

Range of the smooth density's electrostatic energy at the nuclei, among each element's sites (eV; not core levels: no exchange, correlation or one-centre terms)
Sr 0.37, V 1.03, F 1.73

Moments of 0.1 μB or more, in spheres (radii V 0.79 Å; the spin outside is missed, so projected moments can be larger)
V +0.78, +0.78, +0.78, +0.78, +0.79

Wall time and hardware
r²SCAN+rVV10+U, self-consistent (for the charges), in VASP at 600 eV, 34 atoms of S10 (P-1), 23 k-points, 174 bands: 1134 s on 60 CPU cores (Intel(R) Xeon(R) Processor)
r²SCAN+rVV10+U, ELF of converged orbitals (for the charges), in VASP at 600 eV, 34 atoms of S10 (P-1), 23 k-points, 180 bands: 16 s on 60 CPU cores (Intel(R) Xeon(R) Processor)
r²SCAN+U, self-consistent (for the charges' error bars), in VASP at 500 eV, 34 atoms of S10 (P-1), 2 k-points, 180 bands: 109 s on 60 CPU cores (AMD EPYC)
HSE06, self-consistent from converged r²SCAN+U orbitals (for the charges' error bars), in VASP at 500 eV, 34 atoms of S10 (P-1), 2 k-points, 180 bands: 288 s on 60 CPU cores (AMD EPYC)
Bader basins in critic2, 34 atoms of S10 (P-1), grid 80×144×150: 4.2 s with 16 CPU threads (Intel(R) Xeon(R) Processor)
Hirshfeld charges in critic2, 34 atoms of S10 (P-1), grid 80×144×150: 7.9 s with 16 CPU threads (Intel(R) Xeon(R) Processor)
